# Charges and bonding: In2Ni3Si3, polymorph S9

Calculated with VASP (r²SCAN+rVV10 and r²SCAN).

The nominal charges in In2Ni3Si3 are In +3, Ni +2 and Si -4.

Charges and bonding of In2Ni3Si3 in polymorph S9
Structure: S9 (Cm), 16 atoms
Method: Bader basins of the density in r²SCAN with rVV10, by critic2

Bader charges (e) and basin volumes (Å³), as each element's mean (± is the change with lighter settings, and at least 0.01)
In: +0.18 ± 0.01, nominal charge +3, volume 22.7, sites from +0.10 to +0.26
Si: +0.38 ± 0.04, nominal charge -4, volume 12.9, sites from +0.12 to +0.55
Ni: -0.50 ± 0.03, nominal charge +2, volume 12.1, sites from -0.55 to -0.45
Nominal charges are assumed with the formula, for every polymorph alike, and need not be this structure's oxidation states

Hirshfeld charges (e), as each element's mean
In +0.08, Si +0.05, Ni -0.11

Least density on the line between neighbours (e/Å³), as a mean, with their mean distance and the ELF there
Si–Ni: 0.44 at 2.37 Å, ELF 0.55
Si–Si: 0.38 at 2.57 Å, ELF 0.70
Ni–Ni: 0.34 at 2.50 Å, ELF 0.25
In–Si: 0.25 at 2.87 Å, ELF 0.44
In–Ni: 0.23 at 2.81 Å, ELF 0.26
In–In: 0.19 at 3.12 Å, ELF 0.37
Only the outer shell of Si counts in this ELF, which raises it beside that element even where a bond is ionic. A high value there doesn't show covalent bonding.

Range of the smooth density's electrostatic energy at the nuclei, among each element's sites (eV; not core levels: no exchange, correlation or one-centre terms)
In 0.11, Si 0.20, Ni 0.40

Wall time and hardware
Rough PBE steps, only to start the orbitals (for the charges), in VASP at 600 eV, 16 atoms of S9 (Cm), 95 k-points, 107 bands: 447 s on 16 CPU cores (AMD EPYC)
r²SCAN+rVV10, self-consistent (for the charges), in VASP at 600 eV, 16 atoms of S9 (Cm), 95 k-points, 107 bands: 861 s on 16 CPU cores (AMD EPYC)
r²SCAN+rVV10, ELF of converged orbitals (for the charges), in VASP at 600 eV, 16 atoms of S9 (Cm), 95 k-points, 108 bands: 15 s on 16 CPU cores (AMD EPYC)
Rough PBE steps, only to start the orbitals (for the charges' error bars), in VASP at 500 eV, 16 atoms of S9 (Cm), 32 k-points, 107 bands: 152 s on 16 CPU cores (Intel(R) Xeon(R) Processor @ 2.80GHz)
r²SCAN, self-consistent (for the charges' error bars), in VASP at 500 eV, 16 atoms of S9 (Cm), 32 k-points, 107 bands: 252 s on 16 CPU cores (Intel(R) Xeon(R) Processor @ 2.80GHz)
Bader basins in critic2, 16 atoms of S9 (Cm), grid 64×80×240: 5.1 s with 16 CPU threads (AMD EPYC)
Hirshfeld charges in critic2, 16 atoms of S9 (Cm), grid 64×80×240: 16.6 s with 16 CPU threads (AMD EPYC)
